# Thermal expansion and heat capacity: DyZnBi2Cl11, polymorph S70

The nominal charges in DyZnBi2Cl11 are Dy +3, Zn +2, Bi +3 and Cl -1.

Thermal expansion and heat capacity of polymorph S70, from harmonic phonons in the learned potential
| At 300 K | Value | Error bar | The bar covers |
| --- | --- | --- | --- |
| Volume expansion, first order (10⁻⁶/K) | 69.1 | ±5.8 | supercell, mesh and strain; the two theories |
| Volume expansion, quasi-harmonic over volume (10⁻⁶/K) | 74.7 | ±6.0 | the two theories; the fit's range |
| Grüneisen parameter, αBV/Cv | 0.75 | ±0.06 | supercell, mesh and strain; the two theories |
| Cp (J/(K mol of atoms)) | 23.95 | ±0.08 | supercell, mesh and strain; the expansion's bar |
| Vibrational entropy (J/(K mol of atoms)) | 37.48 | ±0.07 | supercell, mesh and strain |
| Static bulk modulus (GPa) | 16.4 | ±0.1 | supercell, mesh and strain |
| Bulk modulus, quasi-harmonic over volume (GPa) | 13.9 | ±0.1 | the fit's range |
| Cp (J/(g K)) | 0.347 | ±0.001 | supercell, mesh and strain; the expansion's bar |
| Debye temperature of the hot limit, from the mean square frequency (K) | 326 | not calculated | nothing |

Linear expansion of S70 at 300 K, to first order (10⁻⁶/K)
| Run | Along a | Along b | Along c | Least principal value | Middle | Greatest |
| --- | --- | --- | --- | --- | --- | --- |
| Main | 14.9 | 31.8 | 22.6 | 13.1 | 22.0 | 34.0 |
| Repeated with other settings | 17.5 | 31.6 | 21.9 | 15.8 | 18.6 | 35.7 |

Against temperature
| T (K) | Volume expansion, first order (10⁻⁶/K) | Volume expansion, quasi-harmonic over volume (10⁻⁶/K) | Cp, first order (J/(g K)) | Bulk modulus, quasi-harmonic over volume (GPa) |
| --- | --- | --- | --- | --- |
| 100 | 55.3 | 58.1 | 0.240 | 15.4 |
| 200 | 66.3 | 70.6 | 0.323 | 14.6 |
| 300 | 69.1 | 74.7 | 0.347 | 13.9 |
| 400 | 70.1 | 77.0 | 0.358 | 13.1 |
| 600 | 70.9 | 79.7 | 0.368 | 11.8 |

Sources of the error bar on the first-order volume expansion of S70, added in quadrature
| Source | Arithmetic | Change (10⁻⁶/K) |
| --- | --- | --- |
| supercell, mesh and strain | 70.18 − 69.08 | 1.10 |
| the two theories | 74.75 − 69.08 | 5.67 |

Limits and warnings
No bar covers anharmonicity beyond the quasi-harmonic level or the functional's error.
For these phonons DFT's structure of S70 was relaxed afresh in the learned potential, which changed it by 0.3% in volume and up to 0.34 Å in an atom's place. The phonons are those of the result, which can differ from the search's structure too.
With the force constants interpolated between the supercell's own wave vectors, S70 has imaginary modes down to 0.26i THz, which are left out of any sum that meets them. At q = (0, −1/2, 0) in the conventional cell's reciprocal axes, interpolation gives 0.26i THz, and a supercell that holds that wave vector gives 0.25 THz. So that mode is an artefact of the interpolation.
In S70 47% of the rms force at 600 K isn't harmonic, so its values at that temperature and above are rough.
For Bi in S70 42% of the rms force isn't harmonic at 300 K, so that element's motion is rough from there.
No separate long-range electric term is added to the phonons, so the splitting of longitudinal from transverse optical modes is missing at Γ and rough near it.
Values above room temperature assume that the phase survives.

Wall time and hardware
The relaxation and the phonons at rest, under strain and at each volume, with their tests, in the learned potential, for S70 (30 atoms in the cell): 46 s on one H100 and 20 CPU cores, both shared with up to five other calculations.
